# Phonons of NaFeO2 in DFT: NaFeCuO2

Calculated with VASP (r²SCAN+rVV10) and phonopy.

## The displacements

| Run | Atom | Displacement (Å) | Energy above the undisplaced cell (meV) | Restoring force over displacement (eV/Å²) | Electronic steps |
| --- | --- | --- | --- | --- | --- |
| 1 | O 1 | −0.0148 −0.0085 0.0104 | 2.16 | 10.528 | 25 |
| 2 | O 1 | 0.0173 −0.0100 0.0000 | 2.05 | 10.391 | 27 |
| 3 | Na 41 | −0.0148 −0.0085 0.0104 | 1.24 | 5.229 | 27 |
| 4 | Na 41 | 0.0173 −0.0100 0.0000 | 1.14 | 4.824 | 29 |
| 5 | Fe 61 | −0.0148 −0.0085 0.0104 | 2.86 | 13.793 | 27 |
| 6 | Fe 61 | 0.0173 −0.0100 0.0000 | 2.94 | 14.730 | 25 |
| 7 | O 1 | 0.0148 0.0085 −0.0104 | 2.30 | 10.715 | 27 |
| 8 | O 1 | −0.0173 0.0100 0.0000 | 2.00 | 10.115 | 26 |
| 9 | Na 41 | 0.0148 0.0085 −0.0104 | 1.24 | 5.225 | 25 |
| 10 | Na 41 | −0.0173 0.0100 0.0000 | 1.13 | 4.823 | 27 |
| 11 | Fe 61 | 0.0148 0.0085 −0.0104 | 2.88 | 13.734 | 26 |
| 12 | Fe 61 | −0.0173 0.0100 0.0000 | 2.96 | 14.950 | 28 |

## The run that the report quotes

```
DAV:  22    -0.744835324869E+03    0.61247E-04   -0.41355E-06  9360   0.220E-02    0.102E-02
DAV:  23    -0.744835342569E+03   -0.17700E-04   -0.21202E-06  8968   0.314E-02    0.157E-02
DAV:  24    -0.744835299770E+03    0.42799E-04   -0.24201E-06  8424   0.135E-02    0.518E-03
DAV:  25    -0.744835295847E+03    0.39231E-05   -0.13355E-06  8256   0.168E-02    0.367E-03
DAV:  26    -0.744835291985E+03    0.38617E-05   -0.98490E-07  8256   0.914E-03    0.193E-03
DAV:  27    -0.744835286672E+03    0.53131E-05   -0.83346E-07  8224   0.120E-02    0.103E-03
DAV:  28    -0.744835288011E+03   -0.13390E-05   -0.59499E-07  8160   0.836E-03
   1 F= -.74483529E+03 E0= -.74483529E+03  d E =-.257276E-68  mag=   100.0000
```

```
  FREE ENERGIE OF THE ION-ELECTRON SYSTEM (eV)
  ---------------------------------------------------
  free  energy   TOTEN  =      -744.83528801 eV

  energy  without entropy=     -744.83528801  energy(sigma->0) =     -744.83528801
 POSITION                                       TOTAL-FORCE (eV/Angst)
 -----------------------------------------------------------------------------------
      0.00000     -8.68989     -1.56561        -0.029037      0.016764      0.031611
     -3.01027     -8.68989     -1.56561         0.016152     -0.004672      0.000057
      3.01027    -13.90382     -1.56561         0.002748     -0.012782      0.001927
      0.00000    -13.90382     -1.56561        -0.003201     -0.000919     -0.001920
     -3.01027     -5.21393      3.74619         0.001926      0.002093     -0.004225
     -6.02053     -5.21393      3.74619        -0.002399      0.001385     -0.000498
      0.00000    -10.42787      3.74619         0.001791      0.001647      0.002599
      1.50513    -11.29686     -1.56561        -0.029865      0.013949     -0.014472
     -1.50513    -11.29686     -1.56561         0.000986      0.013302     -0.003272
     -4.51540    -11.29686     -1.56561         0.001558     -0.000463      0.000044
      1.50513     -7.82090      3.74619        -0.000531     -0.002374      0.002599
     -1.50513     -7.82090      3.74619         0.001188     -0.000686     -0.001243
     -4.51540     -7.82090      3.74619        -0.000850     -0.002714     -0.004225
     -0.00000     -3.47596     -1.56561         0.001179     -0.001118      0.000044
      4.51540     -6.08292     -1.56561        -0.000805      0.003232     -0.001920
      1.50513     -6.08292     -1.56561        -0.011027     -0.007505     -0.003272
      6.02053     -8.68989     -1.56561         0.012444      0.004011      0.001927
      3.01027     -8.68989     -1.56561        -0.027012      0.018890     -0.014472
     -1.50513     -6.08292     -1.56561         0.012122     -0.011652      0.000057
      4.51540    -11.29686     -1.56561         0.015117     -0.008728      0.004937
     -0.00000    -10.42787     -3.74619        -0.028480      0.018426     -0.014847
      6.02053     -6.95191      1.56561         0.012507      0.003729      0.002642
      3.01027     -6.95191      1.56561         0.001329     -0.001017      0.000822
      0.00000     -6.95191      1.56561        -0.001589     -0.002773     -0.003646
     -3.01027     -6.95191      1.56561         0.001450     -0.000837     -0.000076
      3.01027    -12.16585      1.56561        -0.000833     -0.001785      0.003167
     -0.00000    -12.16585      1.56561         0.001545     -0.000642      0.000822
      1.50513     -4.34495      1.56561        -0.010999     -0.007715     -0.002571
     -1.50513     -4.34494      1.56561        -0.000660      0.003222     -0.001106
      4.51540     -9.55888      1.56561         0.001130      0.001614      0.003167
      1.50513     -9.55888      1.56561        -0.002229      0.001287      0.000604
     -1.50513     -9.55888      1.56561         0.001607      0.002762     -0.003646
     -4.51540     -9.55888      1.56561        -0.003121     -0.001039     -0.001106
      1.50513    -14.77281      1.56561         0.003024     -0.012696      0.002642
     -3.01027    -12.16585      1.56561         0.001182      0.013382     -0.002571
      1.50513     -7.82090     -3.74619        -0.030197      0.015452     -0.014847
      6.02053    -10.42787     -3.74619         0.015468     -0.004773      0.000460
      3.01027    -10.42787     -3.74619        -0.022522      0.013003      0.027419
      7.52566    -13.03483     -3.74619         0.015335     -0.008853      0.005924
      4.51540    -13.03484     -3.74619         0.011867     -0.011009      0.000460
      0.00000     -0.00000      0.00000        -0.002987      0.001724     -0.013594
      6.02053     -5.21393      0.00000        -0.005289     -0.004049     -0.001219
      3.01027     -5.21393      0.00000         0.003573      0.006842      0.001681
      0.00000     -5.21393     -0.00000         0.003567      0.006836      0.001753
     -3.01027     -5.21393      0.00000         0.000226      0.005480     -0.001244
      3.01027    -10.42787      0.00000        -0.003031      0.001750     -0.013441
     -0.00000    -10.42787     -0.00000         0.000189     -0.013665      0.006775
      1.50513     -2.60697      0.00000         0.006338     -0.002773      0.006891
     -1.50513     -2.60697      0.00000         0.000463      0.003071     -0.003355
      4.51540     -7.82090     -0.00000         0.000456      0.003023     -0.003374
      1.50513     -7.82090      0.00000         0.011928      0.006669      0.006775
     -1.50513     -7.82090      0.00000        -0.004750      0.002742      0.005531
     -4.51540     -7.82090     -0.00000        -0.004632     -0.002936     -0.001244
      1.50513    -13.03484      0.00000        -0.002389     -0.001907     -0.003374
     -3.01027    -10.42787      0.00000        -0.004137     -0.006507      0.001753
     -6.02053    -10.42787      0.00000        -0.002428     -0.001937     -0.003355
     -1.50513    -13.03483      0.00000        -0.004139     -0.006515      0.001681
     -4.51540    -13.03483      0.00000         0.005570     -0.004102      0.006891
      0.00000    -15.64180      0.00000         0.000862      0.006604     -0.001219
      4.51540     -2.60697      0.00000        -0.004694      0.002710      0.005545
      1.48781     -9.54888     -2.65590         0.258941     -0.149500     -0.000114
     -1.50513     -9.55888     -2.65590        -0.078482     -0.018767     -0.010712
      4.51540    -14.77281     -2.65590        -0.013404      0.008384     -0.001471
      1.50513     -6.08292      2.65590         0.005026      0.006729      0.000918
     -1.50513     -6.08292      2.65590        -0.000222      0.000984      0.001020
     -4.51540     -6.08292      2.65590         0.002249     -0.001299      0.001317
      1.50513    -11.29686      2.65590         0.000352     -0.001123     -0.002572
      3.01027    -12.16585     -2.65590        -0.023531      0.074228     -0.010659
     -0.00000    -12.16585     -2.65590         0.032272     -0.017433      0.021839
     -3.01027     -3.47596      2.65590        -0.004035     -0.008696      0.001001
      3.01027     -8.68989      2.65590         0.001149      0.000256     -0.002572
      0.00000     -8.68989      2.65590         0.002051     -0.001184      0.001274
     -3.01027     -8.68989      2.65590        -0.000963     -0.000300      0.001020
     -6.02053     -8.68989      2.65590         0.005514      0.007843      0.001001
     -1.50513    -11.29686      2.65590        -0.003314     -0.007717      0.000918
      3.01027     -6.95191     -2.65590         0.031233     -0.019232      0.021839
      7.52567     -9.55888     -2.65590        -0.013963      0.007416     -0.001471
      4.51540     -9.55888     -2.65590        -0.076049     -0.016736     -0.010659
      0.00000     -6.95191     -2.65590        -0.022988      0.077351     -0.010712
      6.02053    -12.16585     -2.65590        -0.024828      0.014335     -0.001050
 -----------------------------------------------------------------------------------
    total drift:                                0.003862     -0.002230      0.000364
```

## Frequencies at the wave vectors that the supercell holds, in THz

(0.100, 0.100, 0.400): 3.62 4.31 4.96 5.25 6.76 8.56 8.87 10.89 11.15 13.28 16.01 16.86

(−0.250, 0.250, 0.500): 4.07 4.42 5.41 6.10 7.70 8.95 9.23 11.12 11.35 13.32 15.53 17.10

(−0.350, 0.150, 0.100): 4.17 4.67 6.09 7.40 7.78 8.60 10.01 11.07 11.47 13.87 15.21 17.05

(0.200, 0.200, −0.200): 4.46 5.28 6.40 7.67 8.28 8.39 10.25 11.21 11.76 14.14 14.83 16.87

(−0.400, −0.400, 0.400): 4.69 6.36 6.86 7.21 8.31 9.90 11.09 11.26 12.37 13.60 14.71 16.34

(−0.300, −0.300, −0.200): 4.72 6.79 7.20 7.45 8.63 9.27 11.37 11.79 11.85 14.12 14.60 16.04

(−0.450, 0.050, −0.300): 4.82 4.99 5.80 7.00 8.63 10.05 10.35 11.21 12.05 13.22 14.82 16.74

(−0.500, 0.500, −0.000): 4.91 5.17 5.73 7.71 8.74 9.57 10.58 11.11 12.26 13.45 14.61 16.73

Further known sources of error: the phonons' missing dipole–dipole term.
